# A comparison of methods: LaYb2Ge3F19 (part 1 of 2)

The nominal charges in LaYb2Ge3F19 are La +3, Yb +2, Ge +4 and F -1.

VASP's OUTCAR for polymorph F2, relaxed in r2SCAN+D3(BJ)
  FREE ENERGIE OF THE ION-ELECTRON SYSTEM (eV)
  ---------------------------------------------------
  free  energy   TOTEN  =      -572.63954168 eV
  energy  without entropy=     -572.63781482  energy(sigma->0) =     -572.63867825
 Edisp (eV)   -2.67597
  in kB      -5.21515    -5.13887    -4.82508     0.09528    -0.09429    -0.00523
  external pressure =       -5.06 kB  Pullay stress =        0.00 kB
 VOLUME and BASIS-vectors are now :
 -----------------------------------------------------------------------------
  energy-cutoff  :      600.00
  volume of cell :      686.55
      direct lattice vectors                 reciprocal lattice vectors
     7.885946092 -0.003421047 -0.017736349     0.126705770 -0.023318176 -0.040896420
     1.433895049  7.815608203 -0.013765260     0.000064454  0.127944279  0.003979394
     3.528619697 -0.347974479 11.130818051     0.000201978  0.000121070  0.089780411
  length of vectors
     7.885966779  7.946066705 11.681924229     0.135168808  0.128006165  0.089780720

VASP's OUTCAR for polymorph F2, relaxed in r2SCAN+D4
  FREE ENERGIE OF THE ION-ELECTRON SYSTEM (eV)
  ---------------------------------------------------
  free  energy   TOTEN  =      -572.32008688 eV
  energy  without entropy=     -572.31664556  energy(sigma->0) =     -572.31836622
  Edisp (eV):   -2.38499
  in kB      -6.07773    -6.17168    -5.90655    -0.14063    -0.52829     0.02436
  external pressure =       -6.05 kB  Pullay stress =        0.00 kB
 VOLUME and BASIS-vectors are now :
 -----------------------------------------------------------------------------
  energy-cutoff  :      600.00
  volume of cell :      688.03
      direct lattice vectors                 reciprocal lattice vectors
     7.895040968 -0.003176059 -0.014834560     0.126575537 -0.023275649 -0.040919782
     1.435795070  7.822003100 -0.007958573     0.000058741  0.127837668  0.003892216
     3.536796923 -0.340616447 11.133979943     0.000168687  0.000060367  0.089763405
  length of vectors
     7.895055543  7.952691577 11.687192195     0.135046477  0.127896920  0.089763584

VASP's OUTCAR for polymorph F2, relaxed in r2SCAN+rVV10
  FREE ENERGIE OF THE ION-ELECTRON SYSTEM (eV)
  ---------------------------------------------------
  free  energy   TOTEN  =      -553.91762856 eV
  energy  without entropy=     -553.91693887  energy(sigma->0) =     -553.91728371
  in kB      -1.83869    -1.87882    -1.60863    -0.09133    -0.00932    -0.21776
  external pressure =       -1.78 kB  Pullay stress =        0.00 kB
 VOLUME and BASIS-vectors are now :
 -----------------------------------------------------------------------------
  energy-cutoff  :      600.00
  volume of cell :      675.34
      direct lattice vectors                 reciprocal lattice vectors
     7.853204168  0.015018975  0.022007194     0.127496008 -0.023213827 -0.041056385
     1.416453145  7.773153393  0.003592299    -0.000256838  0.128692953  0.003824523
     3.508333081 -0.322183913 11.076902662    -0.000253221  0.000004385  0.090358273
  length of vectors
     7.853249365  7.901155996 11.623681691     0.135940210  0.128750025  0.090358628

VASP's OUTCAR for polymorph F1, relaxed in r2SCAN+D3(BJ)
  FREE ENERGIE OF THE ION-ELECTRON SYSTEM (eV)
  ---------------------------------------------------
  free  energy   TOTEN  =      -572.58186023 eV
  energy  without entropy=     -572.57776306  energy(sigma->0) =     -572.57981164
 Edisp (eV)   -2.65461
  in kB      -5.00878    -5.16359    -5.13422     0.07784     0.12089     0.05125
  external pressure =       -5.10 kB  Pullay stress =        0.00 kB
 VOLUME and BASIS-vectors are now :
 -----------------------------------------------------------------------------
  energy-cutoff  :      600.00
  volume of cell :      691.06
      direct lattice vectors                 reciprocal lattice vectors
     5.199151783 -0.005252975  0.004541698     0.192392032  0.058786495  0.007360656
    -2.580992789  8.447414874 -0.004274317     0.000110126  0.118418572  0.010896631
    -0.159678208 -1.448189549 15.739738656    -0.000055485  0.000015195  0.063534292
  length of vectors
     5.199156421  8.832913455 15.807027648     0.201307538  0.118918909  0.063534318

VASP's OUTCAR for polymorph F1, relaxed in r2SCAN+D4
  FREE ENERGIE OF THE ION-ELECTRON SYSTEM (eV)
  ---------------------------------------------------
  free  energy   TOTEN  =      -572.28835344 eV
  energy  without entropy=     -572.28395595  energy(sigma->0) =     -572.28615470
  Edisp (eV):   -2.36333
  in kB      -4.31968    -3.86696    -3.89801    -0.10041    -0.05300    -0.07990
  external pressure =       -4.03 kB  Pullay stress =        0.00 kB
 VOLUME and BASIS-vectors are now :
 -----------------------------------------------------------------------------
  energy-cutoff  :      600.00
  volume of cell :      690.97
      direct lattice vectors                 reciprocal lattice vectors
     5.204539796 -0.003534644  0.007371631     0.192169617  0.058772610  0.007233596
    -2.580846169  8.438909569 -0.002284643     0.000065123  0.118521576  0.010851794
    -0.151702013 -1.440615645 15.735086575    -0.000090019 -0.000010325  0.063550427
  length of vectors
     5.204546216  8.824736080 15.801624488     0.201086315  0.119017351  0.063550491

VASP's OUTCAR for polymorph F1, relaxed in r2SCAN+rVV10
  FREE ENERGIE OF THE ION-ELECTRON SYSTEM (eV)
  ---------------------------------------------------
  free  energy   TOTEN  =      -553.85620433 eV
  energy  without entropy=     -553.85330511  energy(sigma->0) =     -553.85475472
  in kB      -6.19829    -6.50392    -6.02753    -0.17524     0.01270     0.05263
  external pressure =       -6.24 kB  Pullay stress =        0.00 kB
 VOLUME and BASIS-vectors are now :
 -----------------------------------------------------------------------------
  energy-cutoff  :      600.00
  volume of cell :      675.92
      direct lattice vectors                 reciprocal lattice vectors
     5.133506677  0.004734136 -0.011455353     0.194760296  0.059050339  0.007231073
    -2.547626640  8.399868963  0.022322018    -0.000084851  0.118994106  0.011151948
    -0.136487930 -1.468486414 15.668083651     0.000142515 -0.000126355  0.063813413
  length of vectors
     5.133521641  8.777738796 15.737341789     0.203643816  0.119515565  0.063813698

VASP's OUTCAR for polymorph S42, relaxed in r2SCAN+D3(BJ)
  FREE ENERGIE OF THE ION-ELECTRON SYSTEM (eV)
  ---------------------------------------------------
  free  energy   TOTEN  =      -572.33963971 eV
  energy  without entropy=     -572.33905576  energy(sigma->0) =     -572.33934773
 Edisp (eV)   -2.49777
  in kB      -5.52937    -5.49525    -5.49281    -0.05277    -0.19700     0.01200
  external pressure =       -5.51 kB  Pullay stress =        0.00 kB
 VOLUME and BASIS-vectors are now :
 -----------------------------------------------------------------------------
  energy-cutoff  :      600.00
  volume of cell :      737.66
      direct lattice vectors                 reciprocal lattice vectors
     5.288406367  0.002897437 -0.003353092     0.189092487  0.003128912  0.002080805
    -0.138259264  8.353163383  0.003590855    -0.000062260  0.119711838  0.005248869
    -0.171633920 -0.732238371 16.698247884     0.000037984 -0.000025115  0.059885812
  length of vectors
     5.288408224  8.354308291 16.715176147     0.189129819  0.119826870  0.059885829

VASP's OUTCAR for polymorph S42, relaxed in r2SCAN+D4
  FREE ENERGIE OF THE ION-ELECTRON SYSTEM (eV)
  ---------------------------------------------------
  free  energy   TOTEN  =      -572.08007861 eV
  energy  without entropy=     -572.07944607  energy(sigma->0) =     -572.07976234
  Edisp (eV):   -2.23281
  in kB      -5.58292    -5.66511    -5.55862    -0.00784    -0.11842    -0.00484
  external pressure =       -5.60 kB  Pullay stress =        0.00 kB
 VOLUME and BASIS-vectors are now :
 -----------------------------------------------------------------------------
  energy-cutoff  :      600.00
  volume of cell :      739.82
      direct lattice vectors                 reciprocal lattice vectors
     5.294655321  0.003045932 -0.003587779     0.188869324  0.003120421  0.002083974
    -0.138193518  8.357511205  0.010345808    -0.000065343  0.119645395  0.005145773
    -0.172586456 -0.719118312 16.718171606     0.000040572 -0.000073371  0.059812416
  length of vectors
     5.294657413  8.358660062 16.734520581     0.188906595  0.119756018  0.059812475

VASP's OUTCAR for polymorph S42, relaxed in r2SCAN+rVV10
  FREE ENERGIE OF THE ION-ELECTRON SYSTEM (eV)
  ---------------------------------------------------
  free  energy   TOTEN  =      -553.43728625 eV
  energy  without entropy=     -553.43676288  energy(sigma->0) =     -553.43702457
  in kB      -2.71141    -2.58559    -3.18441    -0.04763     0.07323     0.05787
  external pressure =       -2.83 kB  Pullay stress =        0.00 kB
 VOLUME and BASIS-vectors are now :
 -----------------------------------------------------------------------------
  energy-cutoff  :      600.00
  volume of cell :      722.89
      direct lattice vectors                 reciprocal lattice vectors
     5.250850386 -0.008636525  0.005375046     0.190447997  0.002953459  0.002152263
    -0.128138244  8.292999306 -0.041519512     0.000193538  0.120610299  0.004728547
    -0.177555325 -0.650689778 16.604307391    -0.000061167  0.000300633  0.060236464
  length of vectors
     5.250860240  8.294093126 16.618000693     0.190483056  0.120703110  0.060237245

VASP's OUTCAR for polymorph S40, relaxed in r2SCAN+D3(BJ)
  FREE ENERGIE OF THE ION-ELECTRON SYSTEM (eV)
  ---------------------------------------------------
  free  energy   TOTEN  =      -572.26252378 eV
  energy  without entropy=     -572.24968710  energy(sigma->0) =     -572.25610544
 Edisp (eV)   -2.55435
  in kB      -3.86704    -3.89619    -4.20601     0.08095    -0.26057     0.13510
  external pressure =       -3.99 kB  Pullay stress =        0.00 kB
 VOLUME and BASIS-vectors are now :
 -----------------------------------------------------------------------------
  energy-cutoff  :      600.00
  volume of cell :      719.42
      direct lattice vectors                 reciprocal lattice vectors
     7.944589827 -0.007427607  0.005951317     0.125878692 -0.022867374 -0.037710128
     1.432830560  7.912938060 -0.015520501     0.000118131  0.126353922  0.000001378
     3.427900995 -0.003329663 11.444560219    -0.000065298  0.000183246  0.087397368
  length of vectors
     7.944595528  8.041631243 11.946902315     0.133380717  0.126353977  0.087397585

VASP's OUTCAR for polymorph S40, relaxed in r2SCAN+D4
  FREE ENERGIE OF THE ION-ELECTRON SYSTEM (eV)
  ---------------------------------------------------
  free  energy   TOTEN  =      -571.98686873 eV
  energy  without entropy=     -571.97368655  energy(sigma->0) =     -571.98027764
  Edisp (eV):   -2.27830
  in kB      -3.08430    -3.87565    -3.38300     0.09503    -0.04489    -0.02064
  external pressure =       -3.45 kB  Pullay stress =        0.00 kB
 VOLUME and BASIS-vectors are now :
 -----------------------------------------------------------------------------
  energy-cutoff  :      600.00
  volume of cell :      721.67
      direct lattice vectors                 reciprocal lattice vectors
     7.952191368 -0.010769090 -0.006021777     0.125691974 -0.022785204 -0.037862089
     1.434362558  7.920202527 -0.004637077     0.000171168  0.126228573  0.000298214
     3.444136717 -0.031727205 11.452702640     0.000066158  0.000039128  0.087295848
  length of vectors
     7.952200939  8.049038795 11.959409772     0.133233538  0.126229042  0.087295882

VASP's OUTCAR for polymorph S40, relaxed in r2SCAN+rVV10
  FREE ENERGIE OF THE ION-ELECTRON SYSTEM (eV)
  ---------------------------------------------------
  free  energy   TOTEN  =      -553.43612898 eV
  energy  without entropy=     -553.42604391  energy(sigma->0) =     -553.43108645
  in kB      -5.77102    -5.30922    -5.55489    -0.14718     0.01303     0.06510
  external pressure =       -5.55 kB  Pullay stress =        0.00 kB
 VOLUME and BASIS-vectors are now :
 -----------------------------------------------------------------------------
  energy-cutoff  :      600.00
  volume of cell :      715.22
      direct lattice vectors                 reciprocal lattice vectors
     7.930357499  0.011964868  0.009704114     0.126178614 -0.022905232 -0.037866430
     1.429227379  7.902093342 -0.017465351    -0.000190901  0.126583128 -0.000065606
     3.429317351  0.011090871 11.420471149    -0.000107507  0.000213047  0.087594137
  length of vectors
     7.930372462  8.030322231 11.924240092     0.133714467  0.126583289  0.087594462

VASP's OUTCAR for polymorph S16, relaxed in r2SCAN+D3(BJ)
  FREE ENERGIE OF THE ION-ELECTRON SYSTEM (eV)
  ---------------------------------------------------
  free  energy   TOTEN  =      -572.54885792 eV
  energy  without entropy=     -572.54885281  energy(sigma->0) =     -572.54885537
 Edisp (eV)   -2.62191
  in kB      -4.60017    -4.43926    -4.75245     0.00000     0.00000     0.04414
  external pressure =       -4.60 kB  Pullay stress =        0.00 kB
 VOLUME and BASIS-vectors are now :
 -----------------------------------------------------------------------------
  energy-cutoff  :      600.00
  volume of cell :      699.51
      direct lattice vectors                 reciprocal lattice vectors
     0.000000000 -5.375604237  0.000000000    -0.000000000 -0.186025599  0.000000000
    -7.918111994  0.000000000 -0.006601768    -0.126282697 -0.000000000 -0.012036306
     1.566254213 -0.000000000-16.432849535     0.000050733  0.000000000 -0.060848883
  length of vectors
     5.375604237  7.918114746 16.507322499     0.186025599  0.126855005  0.060848904

VASP's OUTCAR for polymorph S16, relaxed in r2SCAN+D4
  FREE ENERGIE OF THE ION-ELECTRON SYSTEM (eV)
  ---------------------------------------------------
  free  energy   TOTEN  =      -572.26176323 eV
  energy  without entropy=     -572.26175814  energy(sigma->0) =     -572.26176068
  Edisp (eV):   -2.32863
  in kB      -4.78294    -4.70896    -5.03865     0.00000     0.00000    -0.00207
  external pressure =       -4.84 kB  Pullay stress =        0.00 kB
 VOLUME and BASIS-vectors are now :
 -----------------------------------------------------------------------------
  energy-cutoff  :      600.00
  volume of cell :      701.16
      direct lattice vectors                 reciprocal lattice vectors
    -0.000000000 -5.377622975  0.000000000     0.000000000 -0.185955766  0.000000000
    -7.923123665 -0.000000000 -0.006980350    -0.126202263  0.000000000 -0.012014209
     1.566472181  0.000000000-16.454877365     0.000053536 -0.000000000 -0.060767158
  length of vectors
     5.377622975  7.923126740 16.529271738     0.185955766  0.126772838  0.060767182

VASP's OUTCAR for polymorph S16, relaxed in r2SCAN+rVV10
  FREE ENERGIE OF THE ION-ELECTRON SYSTEM (eV)
  ---------------------------------------------------
  free  energy   TOTEN  =      -553.78647842 eV
  energy  without entropy=     -553.78647259  energy(sigma->0) =     -553.78647550
  in kB      -4.45662    -4.85146    -4.95166     0.00000     0.00000     0.06200
  external pressure =       -4.75 kB  Pullay stress =        0.00 kB
 VOLUME and BASIS-vectors are now :
 -----------------------------------------------------------------------------
  energy-cutoff  :      600.00
  volume of cell :      688.39
      direct lattice vectors                 reciprocal lattice vectors
     0.000000000 -5.349790270  0.000000000     0.000000000 -0.186923216  0.000000000
    -7.892686351 -0.000000000  0.011380196    -0.126716957 -0.000000000 -0.012055871
     1.551311304  0.000000000-16.305536413    -0.000088440 -0.000000000 -0.061337277
  length of vectors
     5.349790270  7.892694555 16.379166172     0.186923216  0.127289164  0.061337340

VASP's OUTCAR for polymorph F3, relaxed in r2SCAN+D3(BJ)
  FREE ENERGIE OF THE ION-ELECTRON SYSTEM (eV)
  ---------------------------------------------------
  free  energy   TOTEN  =      -572.51030275 eV
  energy  without entropy=     -572.51029534  energy(sigma->0) =     -572.51029904
 Edisp (eV)   -2.70761
  in kB      -5.64814    -5.52956    -5.58673    -0.07518     0.02823    -0.04624
  external pressure =       -5.59 kB  Pullay stress =        0.00 kB
 VOLUME and BASIS-vectors are now :
 -----------------------------------------------------------------------------
  energy-cutoff  :      600.00
  volume of cell :      684.56
      direct lattice vectors                 reciprocal lattice vectors
     7.925534326  0.005265349  0.000243900     0.126189284 -0.022270262 -0.000996962
     1.380687837  7.823198192  0.003347890    -0.000083558  0.127858968 -0.045006875
     0.773408402  3.887949700 11.043748573    -0.000002762 -0.000038268  0.090562630
  length of vectors
     7.925536079  7.944100960 11.733656548     0.128143256  0.135549037  0.090562639

VASP's OUTCAR for polymorph F3, relaxed in r2SCAN+D4
  FREE ENERGIE OF THE ION-ELECTRON SYSTEM (eV)
  ---------------------------------------------------
  free  energy   TOTEN  =      -572.21288017 eV
  energy  without entropy=     -572.21287552  energy(sigma->0) =     -572.21287784
  Edisp (eV):   -2.41650
  in kB      -3.64898    -3.72701    -3.61129     0.02837    -0.23616     0.16416
  external pressure =       -3.66 kB  Pullay stress =        0.00 kB
 VOLUME and BASIS-vectors are now :
 -----------------------------------------------------------------------------
  energy-cutoff  :      600.00
  volume of cell :      683.28
      direct lattice vectors                 reciprocal lattice vectors
     7.918837936 -0.000243336  0.006660084     0.126281407 -0.022186146 -0.001109897
     1.374083054  7.821096655  0.001032007     0.000041768  0.127857906 -0.044990808
     0.778992209  3.882011145 11.032883655    -0.000076235  0.000001433  0.090643014
  length of vectors
     7.918840740  7.940885227 11.721832669     0.128220321  0.135542682  0.090643046

VASP's OUTCAR for polymorph F3, relaxed in r2SCAN+rVV10
  FREE ENERGIE OF THE ION-ELECTRON SYSTEM (eV)
  ---------------------------------------------------
  free  energy   TOTEN  =      -553.77342923 eV
  energy  without entropy=     -553.77342621  energy(sigma->0) =     -553.77342772
  in kB      -5.99234    -5.38500    -6.73359    -0.38285    -0.05509     0.28146
  external pressure =       -6.04 kB  Pullay stress =        0.00 kB
 VOLUME and BASIS-vectors are now :
 -----------------------------------------------------------------------------
  energy-cutoff  :      600.00
  volume of cell :      675.75
      direct lattice vectors                 reciprocal lattice vectors
     7.889466213 -0.006512889 -0.009782283     0.126731368 -0.022369139 -0.001171842
     1.375664066  7.793718752  0.000860059     0.000049959  0.128304615 -0.045130594
     0.783797233  3.864910051 10.988664465     0.000112814 -0.000029955  0.091005359
  length of vectors
     7.889474966  7.914196380 11.674871071     0.128695732  0.136010468  0.091005434

VASP's OUTCAR for polymorph S30, relaxed in r2SCAN+D3(BJ)
  FREE ENERGIE OF THE ION-ELECTRON SYSTEM (eV)
  ---------------------------------------------------
  free  energy   TOTEN  =      -572.36326969 eV
  energy  without entropy=     -572.35485025  energy(sigma->0) =     -572.35905997
 Edisp (eV)   -2.60864
  in kB      -5.16282    -4.66885    -4.76911    -0.26786    -0.04486     0.12345
  external pressure =       -4.87 kB  Pullay stress =        0.00 kB
 VOLUME and BASIS-vectors are now :
 -----------------------------------------------------------------------------
  energy-cutoff  :      600.00
  volume of cell :      703.60
      direct lattice vectors                 reciprocal lattice vectors
     5.220489757  0.010531220  0.004656342     0.191552837  0.000002994  0.000074070
    -0.000121100  8.016693912 -0.010895493    -0.000260910  0.124753786  0.010366377
    -0.006479757 -1.397158254 16.813887178    -0.000053217  0.000080840  0.059481344
  length of vectors
     5.220502456  8.016701317 16.871837340     0.191552851  0.125184012  0.059481422

VASP's OUTCAR for polymorph S30, relaxed in r2SCAN+D4
  FREE ENERGIE OF THE ION-ELECTRON SYSTEM (eV)
  ---------------------------------------------------
  free  energy   TOTEN  =      -572.07844580 eV
  energy  without entropy=     -572.07149108  energy(sigma->0) =     -572.07496844
  Edisp (eV):   -2.29947
  in kB      -5.40218    -5.57851    -5.55918    -0.08079     0.43559     0.09620
  external pressure =       -5.51 kB  Pullay stress =        0.00 kB
 VOLUME and BASIS-vectors are now :
 -----------------------------------------------------------------------------
  energy-cutoff  :      600.00
  volume of cell :      713.12
      direct lattice vectors                 reciprocal lattice vectors
     5.247147139  0.015580035 -0.000576804     0.190580315 -0.000179829  0.000267010
     0.007607832  8.056959711 -0.003840473    -0.000367423  0.124121516  0.010221749
    -0.024944942 -1.389279857 16.868968546     0.000006433  0.000028252  0.059282784
  length of vectors
     5.247170301  8.056964218 16.926098799     0.190580587  0.124542241  0.059282791

VASP's OUTCAR for polymorph S30, relaxed in r2SCAN+rVV10
  FREE ENERGIE OF THE ION-ELECTRON SYSTEM (eV)
  ---------------------------------------------------
  free  energy   TOTEN  =      -553.59664097 eV
  energy  without entropy=     -553.58720133  energy(sigma->0) =     -553.59192115
  in kB      -5.39902    -6.20957    -6.08255     0.18728     0.04281    -0.11895
  external pressure =       -5.90 kB  Pullay stress =        0.00 kB
 VOLUME and BASIS-vectors are now :
 -----------------------------------------------------------------------------
  energy-cutoff  :      600.00
  volume of cell :      686.43
      direct lattice vectors                 reciprocal lattice vectors
     5.146484083 -0.000760093  0.010204188     0.194306214  0.000367303  0.000631145
    -0.014938189  7.963839298 -0.035740461    -0.000000626  0.125610983  0.009672372
    -0.051980415 -1.290072134 16.753614758    -0.000118348  0.000267742  0.059708861
  length of vectors
     5.146494255  7.963933506 16.803291211     0.194307586  0.125982832  0.059709579

VASP's OUTCAR for polymorph S28, relaxed in r2SCAN+D3(BJ)
  FREE ENERGIE OF THE ION-ELECTRON SYSTEM (eV)
  ---------------------------------------------------
  free  energy   TOTEN  =      -572.40726067 eV
  energy  without entropy=     -572.40710123  energy(sigma->0) =     -572.40718095
 Edisp (eV)   -2.68328
  in kB      -5.94772    -6.27448    -5.96448    -0.05415     0.05047     0.01189
  external pressure =       -6.06 kB  Pullay stress =        0.00 kB
 VOLUME and BASIS-vectors are now :
 -----------------------------------------------------------------------------
  energy-cutoff  :      600.00
  volume of cell :      687.78
      direct lattice vectors                 reciprocal lattice vectors
     7.899539960 -0.003652465  0.011251309     0.126569398 -0.023642293  0.006544100
     1.461198330  7.818852504 -0.013354789     0.000116452  0.127805457 -0.040272026
     0.079611845  3.506295836 11.127649942    -0.000127836  0.000177290  0.089811286
  length of vectors
     7.899548817  7.954227391 11.667263679     0.128924768  0.134000315  0.089811551

VASP's OUTCAR for polymorph S28, relaxed in r2SCAN+D4
  FREE ENERGIE OF THE ION-ELECTRON SYSTEM (eV)
  ---------------------------------------------------
  free  energy   TOTEN  =      -572.09259656 eV
  energy  without entropy=     -572.09227479  energy(sigma->0) =     -572.09243567
  Edisp (eV):   -2.38473
  in kB      -5.73860    -5.97426    -5.69350    -0.11121     0.11096    -0.05436
  external pressure =       -5.80 kB  Pullay stress =        0.00 kB
 VOLUME and BASIS-vectors are now :
 -----------------------------------------------------------------------------
  energy-cutoff  :      600.00
  volume of cell :      688.70
      direct lattice vectors                 reciprocal lattice vectors
     7.905160204 -0.006597365  0.010709861     0.126471098 -0.023588411  0.006543909
     1.459313101  7.819900756 -0.015570858     0.000161122  0.127768706 -0.040220737
     0.077572915  3.503985550 11.131377238    -0.000121457  0.000201421  0.089773585
  length of vectors
     7.905170212  7.954915777 11.670111033     0.128818378  0.133949901  0.089773893

VASP's OUTCAR for polymorph S28, relaxed in r2SCAN+rVV10
  FREE ENERGIE OF THE ION-ELECTRON SYSTEM (eV)
  ---------------------------------------------------
  free  energy   TOTEN  =      -553.66302564 eV
  energy  without entropy=     -553.66300137  energy(sigma->0) =     -553.66301351
  in kB      -3.08619    -1.89912    -3.09588     0.26589     0.17577    -0.07545
  external pressure =       -2.69 kB  Pullay stress =        0.00 kB
 VOLUME and BASIS-vectors are now :
 -----------------------------------------------------------------------------
  energy-cutoff  :      600.00
  volume of cell :      674.10
      direct lattice vectors                 reciprocal lattice vectors
     7.830961106  0.016720196 -0.029385265     0.127772095 -0.023567514  0.006270165
     1.435576006  7.787556814  0.017033020    -0.000426253  0.128576990 -0.040433076
     0.098895394  3.480725735 11.067648854     0.000339899 -0.000260452  0.090432301
  length of vectors
     7.831034089  7.918788400 11.602503312     0.130078633  0.134785228  0.090433314

VASP's OUTCAR for polymorph S69, relaxed in r2SCAN+D3(BJ)
  FREE ENERGIE OF THE ION-ELECTRON SYSTEM (eV)
  ---------------------------------------------------
  free  energy   TOTEN  =      -286.15781949 eV
  energy  without entropy=     -286.15781949  energy(sigma->0) =     -286.15781949
 Edisp (eV)   -1.27052
  in kB      -4.21044    -4.08813    -4.65341     0.02955     0.16316     0.19295
  external pressure =       -4.32 kB  Pullay stress =        0.00 kB
 VOLUME and BASIS-vectors are now :
 -----------------------------------------------------------------------------
  energy-cutoff  :      600.00
  volume of cell :      364.80
      direct lattice vectors                 reciprocal lattice vectors
     5.233098077 -0.009896323 -0.018967994     0.190877637 -0.005782991 -0.055955981
     0.257431206  8.379546641  0.012134915     0.000228451  0.119330067  0.000768558
     2.434260187 -0.058180345  8.309787044     0.000435365 -0.000187460  0.120211179
  length of vectors
     5.233141810  8.383508812  8.659189820     0.198994440  0.119332761  0.120212114

VASP's OUTCAR for polymorph S69, relaxed in r2SCAN+D4
  FREE ENERGIE OF THE ION-ELECTRON SYSTEM (eV)
  ---------------------------------------------------
  free  energy   TOTEN  =      -286.02578981 eV
  energy  without entropy=     -286.02578981  energy(sigma->0) =     -286.02578981
  Edisp (eV):   -1.13682
  in kB      -5.13516    -5.45723    -5.33781     0.11735     0.08886    -0.26741
  external pressure =       -5.31 kB  Pullay stress =        0.00 kB
 VOLUME and BASIS-vectors are now :
 -----------------------------------------------------------------------------
  energy-cutoff  :      600.00
  volume of cell :      365.35
      direct lattice vectors                 reciprocal lattice vectors
     5.231726122 -0.011557728 -0.016146518     0.190956033 -0.005703776 -0.056012701
     0.254677139  8.387534178  0.014131090     0.000265656  0.119215235  0.000742011
     2.438126710 -0.057203983  8.317779213     0.000370234 -0.000213607  0.120114405
  length of vectors
     5.231763804  8.391411664  8.667940077     0.199083305  0.119217840  0.120115166

VASP's OUTCAR for polymorph S69, relaxed in r2SCAN+rVV10
  FREE ENERGIE OF THE ION-ELECTRON SYSTEM (eV)
  ---------------------------------------------------
  free  energy   TOTEN  =      -276.71797893 eV
  energy  without entropy=     -276.71797893  energy(sigma->0) =     -276.71797893
  in kB      -1.80563    -1.69450    -2.06651     0.03739     0.21620     0.24465
  external pressure =       -1.86 kB  Pullay stress =        0.00 kB
 VOLUME and BASIS-vectors are now :
 -----------------------------------------------------------------------------
  energy-cutoff  :      600.00
  volume of cell :      355.74
      direct lattice vectors                 reciprocal lattice vectors
     5.172839032  0.000598303  0.003429794     0.193356029 -0.006250781 -0.057109285
     0.269296954  8.351733185 -0.002357999    -0.000014463  0.119736354  0.000926775
     2.430497513 -0.063453574  8.235928365    -0.000080526  0.000036884  0.121443268
  length of vectors
     5.172840203  8.356074055  8.587308108     0.201710428  0.119739941  0.121443301

VASP's OUTCAR for polymorph S31, relaxed in r2SCAN+D3(BJ)
  FREE ENERGIE OF THE ION-ELECTRON SYSTEM (eV)
  ---------------------------------------------------
  free  energy   TOTEN  =      -286.25399491 eV
  energy  without entropy=     -286.25399491  energy(sigma->0) =     -286.25399491
 Edisp (eV)   -1.33239
  in kB      -4.44430    -4.71723    -4.44425     0.07215     0.08605     0.00070
  external pressure =       -4.54 kB  Pullay stress =        0.00 kB
 VOLUME and BASIS-vectors are now :
 -----------------------------------------------------------------------------
  energy-cutoff  :      600.00
  volume of cell :      344.24
      direct lattice vectors                 reciprocal lattice vectors
     5.300135011 -0.003654300 -0.002938328     0.188639584 -0.002398339 -0.059888859
     0.101954569  7.978024055  0.001647339     0.000081119  0.125345259 -0.009565900
     2.592044326  0.619513966  8.139683506     0.000068080 -0.000026234  0.122835216
  length of vectors
     5.300137085  7.978675659  8.564866544     0.197932615  0.125709772  0.122835238

VASP's OUTCAR for polymorph S31, relaxed in r2SCAN+D4
  FREE ENERGIE OF THE ION-ELECTRON SYSTEM (eV)
  ---------------------------------------------------
  free  energy   TOTEN  =      -286.10704602 eV
  energy  without entropy=     -286.10704602  energy(sigma->0) =     -286.10704602
  Edisp (eV):   -1.18226
  in kB      -4.39607    -4.64952    -4.36988     0.07979     0.09522    -0.00764
  external pressure =       -4.47 kB  Pullay stress =        0.00 kB
 VOLUME and BASIS-vectors are now :
 -----------------------------------------------------------------------------
  energy-cutoff  :      600.00
  volume of cell :      345.21
      direct lattice vectors                 reciprocal lattice vectors
     5.305445075 -0.003991175 -0.004075021     0.188437904 -0.002380218 -0.059766741
     0.101553255  7.981466846  0.002323290     0.000086909  0.125291931 -0.009563741
     2.592861028  0.620327264  8.150298558     0.000094191 -0.000036905  0.122667736
  length of vectors
     5.305448141  7.982113221  8.575260976     0.197703243  0.125656439  0.122667777
